# The study of a defect for F3-1: K2AgPb3AuO6

Its self-consistent runs, the preliminary ones and those for corrections included. Energies and band edges depend on the cutoff and k-points, and different programs and functionals share no zero. A gap that is reported also takes in k-points off these meshes
| Program | Functional | Cutoff (eV) | Cell | Å³/atom | k-points | Energy (eV) | Band edges on its mesh (eV) | Pressure (GPa) | Largest force (eV/Å) |
| --- | --- | --- | --- | --- | --- | --- | --- | --- | --- |
| Our DFT code | r2scan+rvv10 | 500 | K2Ag1Pb3Au1O6 | 18.179 | 26 | −63006.81158 | 8.1267 10.0536 | −0.274 | 0.0515 |
| Our DFT code | r2scan+rvv10 | 500 | K2Ag1Pb3Au1O6 | 18.119 | 26 | −63006.81247 | 8.1771 10.1102 | −0.002 | 0.0065 |
| Our DFT code | r2scan+rvv10 | 500 | K2Ag1Pb3Au1O6 | 18.119 | 106 | −63006.81270 | 8.1740 9.9887 | −0.003 | 0.0065 |
| Our DFT code | r2scan (the frozen core as stored) | 500 | K2Ag1Pb3Au1O6 | 18.119 | 26 | −63024.59320 | 8.2042 10.1687 | 1.246 | 0.0153 |
| Our DFT code | r2scan (the frozen core as stored) | 500 | K2Ag1Pb3Au1O6 | 18.119 | 106 | −63024.59342 | 8.2012 10.0520 | 1.245 | 0.0152 |
| Our DFT code | r2scan (the frozen core as stored) | 500 | K2Ag1Pb3Au1O6 | 18.119 | 106 | −63024.59342 | 8.2012 10.0520 |  |  |
| Our DFT code | hse06 (the frozen core as stored) | 500 | K2Ag1Pb3Au1O6 | 18.119 | 26 | −62952.90800 | 7.7302 10.4049 |  |  |
| Our DFT code | r2scan (the frozen core as stored) | 500 | K2Ag1Pb3Au1O6 | 18.119 | 51 | −63024.59341 | 8.1769 9.9754 | 1.245 | 0.0152 |
| VASP | r2scan | 420 | K2Ag1Pb3Au1O6 | 18.119 | 51 | −302.36830 |  | 0.752 | 0.0901 |
| VASP | r2scan+rvv10 | 420 | K2Ag1Pb3Au1O6 | 18.119 | 51 | −299.03788 |  | −0.327 | 0.1062 |
| Our DFT code | r2scan | 500 | K2Ag1Pb3Au1O6 | 18.119 | 26 | −63024.61346 | 8.2035 10.1681 | 1.235 | 0.0190 |
| Our DFT code | r2scan | 500 | K2Ag1Pb3Au1O6 | 18.119 | 106 | −63024.61368 | 8.2004 10.0513 | 1.234 | 0.0189 |
| Our DFT code | r2scan | 500 | K2Ag1Pb3Au1O6 | 18.119 | 26 | −63024.61346 | 8.2035 10.1681 |  |  |
| Our DFT code | r2scan | 500 | K2Ag1Pb3Au1O6 | 18.119 | 36 | −63024.61353 | 8.2177 9.9746 |  |  |
| VASP | r2scan+rvv10 | 420 | Ag1 | 17.278 | 104 | −21.03347 |  | −1.804 | 0.0000 |
| VASP | r2scan+rvv10 | 420 | Au1 | 17.537 | 104 | −50.38272 |  | −1.647 | 0.0000 |
| VASP | r2scan+rvv10 | 420 | K1 | 76.265 | 35 | −5.71510 |  | −0.081 | 0.0000 |
| VASP | r2scan+rvv10 | 420 | Na1 | 37.656 | 56 | −3.27982 |  | −0.263 | 0.0000 |
| VASP | r2scan+rvv10 | 420 | Pb1 | 31.126 | 72 | −55.89972 |  | −0.529 | 0.0000 |
| Our DFT code | r2scan+rvv10 (spin) | 500 | Ag1Au1 | 17.604 | 39 | −20762.75223 |  | −3.609 | 0.0000 |
| Our DFT code | r2scan+rvv10 | 500 | Ag1Au1 | 17.005 | 105 | −20762.82913 |  | 0.171 | 0.0000 |
| Our DFT code | r2scan+rvv10 (spin) | 420 | Ag1Au1 | 17.005 | 160 | −20762.82188 |  | 0.121 | 0.0000 |
| Our DFT code | r2scan+rvv10 | 420 | Ag1Au1 | 17.005 | 160 | −20762.82189 |  | 0.095 | 0.0000 |
| Our DFT code | r2scan+rvv10 | 500 | Ag1Au1 | 17.005 | 531 | −20762.83519 |  | 0.192 | 0.0000 |
| Our DFT code | r2scan+rvv10 (spin) | 420 | Ag1Au1 | 17.005 | 160 | −20761.90734 |  | 3.187 | 0.0000 |
| Our DFT code | r2scan+rvv10 (spin) | 500 | Pb2O2 | 21.230 | 18 | −24971.52284 | 7.4174 9.2391 | −1.245 | 0.0577 |
| Our DFT code | r2scan+rvv10 | 500 | Pb2O2 | 19.870 | 15 | −24971.54483 | 8.2878 9.7908 | −0.002 | 0.0053 |
| Our DFT code | r2scan+rvv10 | 500 | Pb2O2 | 19.870 | 60 | −24971.54659 | 8.2865 9.9352 | −0.011 | 0.0100 |
| Our DFT code | r2scan+rvv10 (spin) | 500 | K8Pb12O28 | 15.917 | 8 | −171245.02736 | 6.2656 7.2755 | −1.929 | 0.1245 |
| Our DFT code | r2scan+rvv10 | 500 | K8Pb12O28 | 15.450 | 6 | −171245.19782 | 6.5600 7.7045 | −0.009 | 0.0231 |
| Our DFT code | r2scan+rvv10 | 500 | K8Pb12O28 | 15.450 | 22 | −171245.20158 | 6.5681 7.7043 | −0.007 | 0.0227 |
| Our DFT code | r2scan+rvv10 (spin) | 500 | K4Pb4O8 | 17.769 | 19 | −58384.99107 | 6.5979 8.6522 | −1.236 | 0.0659 |
| Our DFT code | r2scan+rvv10 | 500 | K4Pb4O8 | 17.174 | 14 | −58385.03101 | 7.0385 9.0493 | −0.004 | 0.0140 |
| Our DFT code | r2scan+rvv10 | 500 | K4Pb4O8 | 17.174 | 74 | −58385.03080 | 7.0982 8.9842 | −0.004 | 0.0137 |
| Our DFT code | r2scan+rvv10 (spin) | 500 | Ag3Au1 | 17.578 | 14 | −35967.17389 |  | −3.447 | 0.0000 |
| Our DFT code | r2scan+rvv10 | 500 | Ag3Au1 | 16.992 | 19 | −35967.29256 |  | 0.000 | 0.0000 |
| Our DFT code | r2scan+rvv10 (spin) | 420 | Ag3Au1 | 16.992 | 28 | −35967.29711 |  | −0.071 | 0.0000 |
| Our DFT code | r2scan+rvv10 | 420 | Ag3Au1 | 16.992 | 28 | −35967.29711 |  | −0.071 | 0.0000 |
| Our DFT code | r2scan+rvv10 | 500 | Ag3Au1 | 16.992 | 140 | −35967.31895 |  | −0.113 | 0.0000 |
| Our DFT code | r2scan+rvv10 (spin) | 420 | Ag3Au1 | 16.992 | 28 | −35966.86369 |  | 0.813 | 0.0000 |
| Our DFT code | r2scan+rvv10 (spin) | 500 | K3Na1O6Pb2 | 15.343 | 22 | −33360.35779 | 6.1719 8.0467 | −1.321 | 0.0158 |
| Our DFT code | r2scan+rvv10 | 500 | K3Na1O6Pb2 | 15.117 | 14 | −33360.36929 | 6.3498 8.2919 | −0.111 | 0.0214 |
| Our DFT code | r2scan+rvv10 | 500 | K3Na1O6Pb2 | 15.117 | 72 | −33360.37033 | 6.3583 8.2917 | −0.109 | 0.0213 |

Its other runs
| Program | Run | Functional | Cutoff or basis | Atoms | k-mesh | Charge | Energy (eV) | Levels round the gap (eV) |
| --- | --- | --- | --- | --- | --- | --- | --- | --- |
| VASP | supercell | pbesol | 300 eV | 52 | one point |  | −260.98783 | 2.068 2.160 3.842 3.899 |
| VASP | supercell | pbesol | 300 eV | 52 | one point | -1 | −254.58123 | 1.908 1.975 2.121 3.696 |
| VASP | supercell | pbesol | 300 eV | 52 | one point | -1 | −256.01700 | 1.921 2.033 3.703 3.773 |
| VASP | supercell | pbesol | 300 eV | 52 | one point | +1 | −259.89486 | 1.784 1.812 1.877 3.717 |
| VASP | supercell | pbesol | 300 eV | 52 | one point | +1 | −259.89438 | 1.784 1.809 1.874 3.717 |
| VASP | supercell | pbesol | 300 eV | 52 | one point | +1 | −258.72900 | 1.960 2.057 3.273 3.638 |
| VASP | supercell | pbesol | 300 eV | 52 | one point |  | −258.01762 | 1.839 1.884 3.723 3.784; 1.835 1.874 1.965 3.735 |
| VASP | supercell | pbesol | 300 eV | 52 | one point |  | −255.73072 | 2.043 2.647 3.596 3.692; 1.990 2.057 2.912 3.638 |
| VASP | supercell | pbesol | 300 eV | 52 | one point |  | −258.01745 | 1.841 1.885 3.723 3.784; 1.836 1.874 1.967 3.734 |
| VASP | supercell | r2scan+rvv10 | 420 eV | 52 | one point |  | −1196.13051 | 2.621 2.762 4.878 4.880 |
| VASP | supercell | r2scan+rvv10 | 420 eV | 52 | one point | -1 | −1140.51334 | 2.390 2.544 4.649 4.665 |
| VASP | supercell | r2scan+rvv10 | 420 eV | 52 | one point | +1 | −1144.29240 | 2.417 2.571 4.218 4.523 |
| VASP | supercell | r2scan+rvv10 | 420 eV | 52 | one point |  | −1143.04166 | 2.299 2.355 4.664 4.673; 2.300 2.350 2.510 4.680 |
| VASP | supercell distorted for a carrier | pbesol | 300 eV | 52 | one point | -1 | −255.90036 | 1.962 2.145 3.709 3.787 |
| VASP | supercell distorted for a carrier | pbesol | 300 eV | 52 | one point | -1 | −255.71607 | 2.072 2.463 3.672 3.761 |
| VASP | supercell distorted for a carrier | pbesol | 300 eV | 52 | one point | -1 | −254.46583 | 2.034 2.198 3.636 3.708 |
| VASP | supercell distorted for a carrier | pbesol | 300 eV | 52 | one point | -1 | −255.36364 | 2.019 2.136 3.645 3.726 |
| VASP | supercell distorted for a carrier | r2scan+rvv10 | 420 eV | 52 | one point | -1 | −1140.14540 | 2.663 3.010 4.603 4.648 |
| VASP | supercell | pbesol | 300 eV | 52 | one point | -1 | −256.01918 | 1.915 2.035 3.704 3.772 |
| VASP | supercell | pbesol | 300 eV | 52 | one point |  | −260.98785 | 2.068 2.160 3.840 3.898 |
